# Phonons of ScTl3Cl6 in DFT: ScTl8FeBr12Cl2

Calculated with VASP (r²SCAN+rVV10) and phonopy.

## The displacements

| Run | Atom | Displacement (Å) | Energy above the undisplaced cell (meV) | Restoring force over displacement (eV/Å²) | Electronic steps |
| --- | --- | --- | --- | --- | --- |
| 1 | Cl 1 | 0.0154 0.0000 0.0127 | 0.00 | 2.367 | 10 |
| 2 | Cl 1 | 0.0000 0.0154 0.0127 | 0.93 | 2.185 | 10 |
| 3 | Cl 1 | −0.0154 0.0000 0.0127 | 1.27 | 3.572 | 10 |
| 4 | Cl 17 | 0.0154 0.0000 0.0127 | 0.79 | 3.742 | 10 |
| 5 | Cl 17 | 0.0000 0.0154 0.0127 | −0.17 | 2.111 | 10 |
| 6 | Sc 25 | 0.0154 0.0000 0.0127 | 1.98 | 9.810 | 10 |
| 7 | Sc 25 | 0.0000 0.0154 0.0127 | 2.00 | 9.906 | 10 |
| 8 | Tl 29 | 0.0154 0.0000 0.0127 | 0.38 | 1.823 | 10 |
| 9 | Tl 29 | 0.0000 0.0154 0.0127 | 0.36 | 1.713 | 9 |
| 10 | Tl 33 | 0.0154 0.0000 0.0127 | 0.12 | 1.465 | 10 |
| 11 | Tl 33 | 0.0000 0.0154 0.0127 | 0.17 | 1.122 | 10 |
| 12 | Cl 1 | −0.0154 0.0000 −0.0127 | 0.97 | 2.337 | 10 |
| 13 | Cl 1 | 0.0000 −0.0154 −0.0127 | −0.01 | 2.220 | 10 |
| 14 | Cl 1 | 0.0154 0.0000 −0.0127 | 0.21 | 3.668 | 10 |
| 15 | Cl 17 | −0.0154 0.0000 −0.0127 | 0.78 | 3.956 | 9 |
| 16 | Cl 17 | 0.0000 −0.0154 −0.0127 | 1.04 | 2.095 | 10 |
| 17 | Tl 33 | −0.0154 0.0000 −0.0127 | 0.50 | 1.484 | 10 |
| 18 | Tl 33 | 0.0000 −0.0154 −0.0127 | 0.32 | 1.163 | 10 |
| 19 | Sc 25 | −0.0154 0.0000 −0.0127 | 1.98 | 9.813 | 10 |
| 20 | Sc 25 | 0.0000 −0.0154 −0.0127 | 2.00 | 9.935 | 10 |
| 21 | Tl 29 | −0.0154 0.0000 −0.0127 | 0.38 | 1.818 | 10 |
| 22 | Tl 29 | 0.0000 −0.0154 −0.0127 | 0.36 | 1.717 | 10 |

## The run that the report quotes

```
DAV:   4    -0.894427324109E+03   -0.13871E-02   -0.11365E-02   856   0.667E-01    0.362E-01
DAV:   5    -0.894427584093E+03   -0.25998E-03   -0.14749E-03   776   0.198E-01    0.736E-02
DAV:   6    -0.894427620119E+03   -0.36026E-04   -0.28172E-04   840   0.817E-02    0.371E-02
DAV:   7    -0.894427625594E+03   -0.54758E-05   -0.21297E-05   632   0.243E-02    0.187E-02
DAV:   8    -0.894427629997E+03   -0.44022E-05   -0.54634E-06   432   0.132E-02    0.402E-03
DAV:   9    -0.894427631302E+03   -0.13053E-05   -0.15996E-06   336   0.132E-02    0.112E-03
DAV:  10    -0.894427631263E+03    0.39305E-07   -0.11209E-06   352   0.743E-03
   1 F= -.89442763E+03 E0= -.89442763E+03  d E =-.383017E-86
```

```
  FREE ENERGIE OF THE ION-ELECTRON SYSTEM (eV)
  ---------------------------------------------------
  free  energy   TOTEN  =      -894.42763126 eV

  energy  without entropy=     -894.42763126  energy(sigma->0) =     -894.42763126
 POSITION                                       TOTAL-FORCE (eV/Angst)
 -----------------------------------------------------------------------------------
     -4.87853      7.01251     12.48212         0.032394     -0.027857     -0.002474
      3.82044      7.01251     12.48212         0.034641     -0.028505     -0.002546
     -3.82044      1.68647     12.48212        -0.029839      0.029827     -0.001675
     -3.82044      1.68647      5.32919        -0.035090      0.029550     -0.001672
     -1.68647      4.87853      8.90566        -0.029435     -0.032884     -0.000871
     -1.68647      4.87853     16.05859        -0.008036     -0.051547     -0.032622
      1.68647      3.82044     16.05859         0.018040      0.028068     -0.022462
      1.68647      3.82044      8.90566         0.027892      0.033181      0.000132
     -3.82044      1.68647      8.97667        -0.033563      0.029466      0.001965
      4.87853      1.68647      8.97667        -0.031297      0.028597      0.002028
      3.82044      7.01251     16.12960         0.036155     -0.027396      0.002809
      3.82044      7.01251      8.97667         0.030782     -0.027638      0.002708
      1.68647      3.82044      5.40020         0.027829      0.032940      0.003006
      1.68647      3.82044     12.55313         0.051164      0.014158     -0.030273
     -1.68647      4.87853     12.55313        -0.038712     -0.037932     -0.017806
     -1.68647      4.87853      5.40020        -0.029105     -0.033012      0.004345
     -1.94407      8.06221     10.72940        -0.000704      0.037512     -0.001184
     -1.94407      8.06221     17.88232        -0.001832      0.042462      0.001925
      1.94407      0.63677      3.57646         0.001359     -0.040572     -0.001206
      1.94407      0.63677     10.72939         0.000326     -0.035628      0.001933
     -0.63677      1.94407     14.30586         0.022421     -0.048189     -0.005846
     -0.63677      1.94407      7.15293         0.039026      0.003968      0.001454
      0.63677      6.75490      7.15293        -0.039078      0.001936      0.001410
      0.63677      6.75490     14.30586        -0.054300     -0.045899     -0.006319
     -0.00000      4.33404     14.29316        -0.003081      0.154591      0.124842
      0.00000      4.34949      7.15293         0.000091     -0.003749     -0.004556
     -4.34949      0.00000      3.57646         0.000002     -0.002969     -0.001132
      4.34949      0.00000      3.57646        -0.000021     -0.002953     -0.001065
      4.34949      4.34949      7.15293         0.001155      0.002005      0.004313
     -4.34949      4.34949      7.15293         0.001521      0.001673      0.004376
     -4.34949      4.34949     10.72940        -0.005347      0.000549     -0.001585
      4.34949      4.34949     10.72939         0.010794      0.003186     -0.005720
     -2.29164      7.94889     14.30586         0.022987     -0.002719      0.002707
      6.40734      7.94889     14.30586         0.005397     -0.003849     -0.000553
      2.29164      0.75009      7.15293        -0.018160     -0.012069     -0.000474
     -6.40734      0.75009      7.15293        -0.000302     -0.011055      0.002870
     -0.75009      2.29164     10.72940         0.000295     -0.018074     -0.012236
     -0.75009      2.29164      3.57646         0.004709     -0.004729      0.001781
      0.75009      6.40734     17.88232        -0.007663      0.006178     -0.011828
      0.75009      6.40734     10.72940        -0.003416      0.019378      0.001499
 -----------------------------------------------------------------------------------
    total drift:                               -0.000161      0.000183      0.000562
```

## Frequencies at the wave vectors that the supercell holds, in THz

(0.500, 0.500, 0.500): 0.80 0.80 0.85 0.85 0.98 0.98 1.02 1.02 1.06 1.06 1.22 1.22 1.22 1.22 1.46 1.46 1.56 1.56 1.71 1.71 1.99 1.99 2.33 2.33 2.67 2.67 2.69 2.69 2.93 2.93 3.44 3.44 3.60 3.60 3.71 3.71 4.28 4.28 4.34 4.34 4.51 4.51 4.86 4.86 5.04 5.04 5.10 5.10 6.30 6.30 6.78 6.78 8.31 8.31 8.67 8.67 8.95 8.95 8.97 8.97
